# The linear electro-optic effect: Na2Li3In2Cu3Ag2Sn4S2O12, polymorph F1

The nominal charges in Na2Li3In2Cu3Ag2Sn4S2O12 are Na +1, Li +1, In +1, Cu +1, Ag +1, Sn +4, S -2 and O -2.

The state of this polymorph that was run is F1-1.

The modes are from r²SCAN+rVV10, and the response to a field from r²SCAN, in our DFT code.

A field changes the inverse of ε∞ by r times the field, which is the linear electro-optic effect. In a field too fast for the crystal to change its shape, r has two parts. The electrons' is −4d/n⁴ along a principal axis, from the second-harmonic tensor d that was calculated with the piezoelectricity. In pm/V, with the light's pairs xx, yy, zz, yz, xz and xy as rows and the field along x, y and z as columns, it is:

```
 0.441  -2.110  -0.121
-0.658   2.444   0.461
-0.424   1.163   3.730
 1.195   0.405   1.271
-0.253   0.663  -0.137
-4.053  -0.246   0.813
```

The ions' part comes from modes that both carry a dipole p and have a Raman tensor R. A field E moves the mode by p·E/ω², which changes ε∞ by 4πR/V times that. The dipoles and tensors are those calculated for the infrared and Raman spectra. Each mode gives the following to r₁₂, the largest entry of the whole, and to its own largest entry, in pm/V:

| cm⁻¹ | Symmetry | Size of p (e/√amu) | Size of R (Å²/√amu) | To r₁₂ | Its largest |
| --- | --- | --- | --- | --- | --- |
| 38.1 | A | 0.1177 | 1.484 | -0.4399 | 1.3845 |
| 54.7 | A | 0.1413 | 1.299 | 0.4955 | 0.4955 |
| 56.5 | A | 0.0221 | 3.155 | 0.0007 | 0.1939 |
| 61.0 | A | 0.0263 | 1.285 | 0.0425 | 0.0697 |
| 68.3 | A | 0.1344 | 1.299 | -0.0147 | 0.4485 |
| 77.0 | A | 0.0465 | 4.236 | -0.0843 | 0.2672 |
| 80.1 | A | 0.1864 | 8.458 | -1.6993 | 1.6993 |
| 84.2 | A | 0.1447 | 0.902 | 0.0371 | 0.2931 |
| 89.2 | A | 0.0547 | 1.359 | 0.0300 | 0.0704 |
| 91.0 | A | 0.1393 | 2.537 | 0.1921 | 0.3001 |
| 97.0 | A | 0.0961 | 5.059 | -0.1523 | 0.4344 |
| 97.9 | A | 0.0809 | 0.879 | -0.0004 | 0.0936 |
| 101.5 | A | 0.1941 | 3.137 | -0.2704 | 0.4535 |
| 104.0 | A | 0.1106 | 2.242 | -0.1173 | 0.1323 |
| 109.0 | A | 0.0888 | 4.632 | -0.3183 | 0.3183 |
| 119.3 | A | 0.0872 | 14.400 | 0.7983 | 0.7983 |
| 126.5 | A | 0.0724 | 5.526 | -0.0130 | 0.1928 |
| 131.0 | A | 0.1315 | 2.196 | -0.0061 | 0.1285 |
| 131.7 | A | 0.1647 | 6.653 | -0.0816 | 0.5905 |
| 135.1 | A | 0.1354 | 8.710 | -0.0037 | 0.5941 |
| 141.9 | A | 0.2519 | 4.861 | 0.4268 | 0.4268 |
| 143.1 | A | 0.2866 | 4.123 | 0.0935 | 0.5147 |
| 147.6 | A | 0.2606 | 4.777 | 0.3121 | 0.3306 |
| 152.2 | A | 0.4663 | 10.048 | -0.3199 | 1.8414 |
| 158.6 | A | 0.1177 | 2.173 | -0.0283 | 0.1255 |
| 165.0 | A | 0.3110 | 3.764 | -0.2053 | 0.3344 |
| 172.2 | A | 0.1791 | 1.216 | 0.0015 | 0.0649 |
| 181.9 | A | 0.4632 | 7.659 | 0.4486 | 0.8920 |
| 185.3 | A | 0.5288 | 13.695 | -1.9731 | 1.9731 |
| 189.3 | A | 0.2953 | 4.628 | 0.2553 | 0.2553 |
| 191.8 | A | 0.1155 | 13.629 | 0.2538 | 0.3171 |
| 200.2 | A | 0.2425 | 3.065 | -0.0911 | 0.2088 |
| 205.5 | A | 0.2636 | 2.015 | -0.1089 | 0.1089 |
| 206.3 | A | 0.1464 | 3.550 | 0.0686 | 0.0846 |
| 210.5 | A | 0.2130 | 3.488 | -0.0151 | 0.1408 |
| 221.0 | A | 0.3016 | 3.420 | -0.0084 | 0.1521 |
| 224.1 | A | 0.5092 | 5.004 | -0.1528 | 0.3460 |
| 226.1 | A | 0.5762 | 2.237 | -0.1778 | 0.2087 |
| 235.9 | A | 0.3496 | 2.171 | 0.0014 | 0.1655 |
| 244.7 | A | 0.4030 | 6.618 | 0.1298 | 0.3618 |
| 247.5 | A | 0.2859 | 4.537 | -0.0797 | 0.1524 |
| 252.6 | A | 0.2288 | 1.898 | 0.0119 | 0.0595 |
| 259.1 | A | 0.3185 | 4.422 | 0.1165 | 0.2403 |
| 268.7 | A | 0.2617 | 3.353 | 0.0530 | 0.0702 |
| 274.0 | A | 0.5081 | 3.681 | -0.0696 | 0.2087 |
| 281.6 | A | 0.5523 | 6.378 | 0.2304 | 0.5703 |
| 291.4 | A | 0.3174 | 2.958 | -0.0762 | 0.0762 |
| 300.7 | A | 0.1997 | 3.568 | -0.0016 | 0.1223 |
| 307.7 | A | 0.6138 | 6.068 | 0.0200 | 0.2830 |
| 312.8 | A | 0.6748 | 1.663 | -0.0374 | 0.2052 |
| 325.7 | A | 0.2805 | 3.276 | -0.0311 | 0.0955 |
| 326.6 | A | 0.3072 | 2.553 | -0.0096 | 0.0959 |
| 334.8 | A | 0.5633 | 1.379 | 0.0219 | 0.0996 |
| 344.3 | A | 0.7618 | 7.938 | -0.1495 | 0.3431 |
| 357.3 | A | 0.6620 | 1.646 | 0.0164 | 0.0998 |
| 376.9 | A | 0.1673 | 2.565 | 0.0103 | 0.0331 |
| 383.3 | A | 0.0540 | 4.386 | 0.0065 | 0.0242 |
| 407.3 | A | 0.4651 | 2.296 | -0.0096 | 0.1143 |
| 420.9 | A | 0.4277 | 2.798 | 0.0105 | 0.0496 |
| 425.1 | A | 0.5480 | 7.001 | -0.1549 | 0.1549 |
| 436.3 | A | 0.4721 | 4.357 | -0.0464 | 0.0726 |
| 441.7 | A | 0.7029 | 3.545 | 0.0116 | 0.1241 |
| 448.8 | A | 0.3348 | 5.157 | -0.0592 | 0.0592 |
| 453.4 | A | 0.3998 | 1.387 | -0.0014 | 0.0283 |
| 459.7 | A | 0.7631 | 1.753 | -0.0295 | 0.1576 |
| 464.5 | A | 0.9017 | 3.203 | 0.0435 | 0.2208 |
| 469.9 | A | 0.6018 | 4.056 | -0.0576 | 0.2146 |
| 471.8 | A | 0.6273 | 3.052 | -0.0535 | 0.0674 |
| 478.4 | A | 0.5549 | 4.696 | -0.0174 | 0.0715 |
| 502.6 | A | 0.6004 | 7.355 | -0.0333 | 0.1267 |
| 506.5 | A | 0.9794 | 11.232 | -0.2602 | 0.2662 |
| 509.5 | A | 0.8522 | 2.359 | 0.0018 | 0.1550 |
| 511.6 | A | 0.4455 | 2.439 | -0.0011 | 0.0349 |
| 526.8 | A | 1.2134 | 5.792 | -0.1483 | 0.1793 |
| 529.4 | A | 0.6049 | 4.801 | 0.0340 | 0.1295 |
| 538.0 | A | 0.3882 | 4.191 | 0.0097 | 0.0475 |
| 540.4 | A | 0.7611 | 2.282 | -0.0116 | 0.0558 |
| 558.6 | A | 0.6692 | 4.984 | -0.0386 | 0.1042 |
| 564.2 | A | 1.0784 | 13.130 | -0.2753 | 0.6496 |
| 571.6 | A | 0.4817 | 8.997 | -0.0458 | 0.1478 |
| 597.5 | A | 0.3138 | 7.502 | 0.0028 | 0.1098 |
| 604.5 | A | 0.2160 | 3.591 | 0.0178 | 0.0178 |
| 617.3 | A | 0.2216 | 3.243 | -0.0033 | 0.0361 |
| 620.8 | A | 0.3394 | 7.318 | 0.0181 | 0.1088 |
| 630.1 | A | 0.0833 | 6.724 | -0.0087 | 0.0241 |
| 645.0 | A | 0.2505 | 3.616 | 0.0081 | 0.0283 |
| 656.4 | A | 0.2573 | 3.750 | 0.0015 | 0.0368 |

Together with the electrons' part, the tensor at zero strain is:

```
 2.834  -5.868  -2.926
-0.271   1.491  -1.127
 0.601   1.754   2.622
 1.174   1.933   2.380
-1.237   1.038  -0.167
-5.025  -0.595   0.726
```

So r₁₂ is -2.110 from the electrons plus -3.758 from the ions, or -5.868 pm/V. The bound on d gives an error of 7.825, an error of 7 Å² in each atom's Raman slopes 0.955, the tests of the frequencies 0.014 and the error of ε∞ 0.147, which is 7.884 in quadrature. A slow field also strains the crystal, which adds a part that isn't included. The light's frequency is taken as zero.

The error bars are numerical, and rounded up. They leave out the functional's own error, which is usually the larger, and all effects of temperature.
